# Thermal expansion and heat capacity: Na15TaVSbO15, polymorph S10

The nominal charges in Na15TaVSbO15 are Na +1, Ta +5, V +5, Sb +5 and O -2.

Thermal expansion and heat capacity of polymorph S10, from harmonic phonons in the learned potential
| At 300 K | Value | Error bar | The bar covers |
| --- | --- | --- | --- |
| Volume expansion, first order (10⁻⁶/K) | 50.1 | ±13.5 | supercell, mesh and strain; the two theories |
| Volume expansion, quasi-harmonic over volume (10⁻⁶/K) | 63.5 | ±13.4 | the two theories; the fit's range |
| Grüneisen parameter, αBV/Cv | 1.01 | ±0.27 | supercell, mesh and strain; the two theories |
| Cp (J/(K mol of atoms)) | 20.70 | ±0.17 | supercell, mesh and strain; the expansion's bar |
| Vibrational entropy (J/(K mol of atoms)) | 21.96 | ±0.04 | supercell, mesh and strain |
| Static bulk modulus (GPa) | 51.0 | ±0.3 | supercell, mesh and strain |
| Bulk modulus, quasi-harmonic over volume (GPa) | 45.5 | ±1.1 | the fit's range |
| Cp (J/(g K)) | 0.728 | ±0.006 | supercell, mesh and strain; the expansion's bar |
| Debye temperature of the hot limit, from the mean square frequency (K) | 665 | not calculated | nothing |

Linear expansion of S10 at 300 K, to first order (10⁻⁶/K)
| Run | Along a | Along b | Along c | Least principal value | Middle | Greatest |
| --- | --- | --- | --- | --- | --- | --- |
| Main | 19.4 | 18.6 | 11.4 | 11.3 | 18.6 | 20.2 |
| Repeated with other settings | 21.8 | 18.1 | 10.7 | 10.6 | 18.1 | 22.6 |

Against temperature
| T (K) | Volume expansion, first order (10⁻⁶/K) | Volume expansion, quasi-harmonic over volume (10⁻⁶/K) | Cp, first order (J/(g K)) | Bulk modulus, quasi-harmonic over volume (GPa) |
| --- | --- | --- | --- | --- |
| 100 | 22.1 | 29.1 | 0.325 | 49.2 |
| 200 | 42.5 | 52.4 | 0.601 | 47.5 |
| 300 | 50.1 | 63.5 | 0.728 | 45.5 |
| 400 | 53.5 | 70.9 | 0.793 | 43.5 |
| 600 | 56.3 | 83.3 | 0.856 | 39.3 |
| 900 | 57.7 | 106.0 | 0.899 | 32.4 |

Sources of the error bar on the first-order volume expansion of S10, added in quadrature
| Source | Arithmetic | Change (10⁻⁶/K) |
| --- | --- | --- |
| supercell, mesh and strain | 51.31 − 50.11 | 1.20 |
| the two theories | 63.52 − 50.11 | 13.41 |

Limits and warnings
No bar covers anharmonicity beyond the quasi-harmonic level or the functional's error.
For Na in S10 49% of the rms force isn't harmonic at 600 K, so that element's motion is rough from there.
No separate long-range electric term is added to the phonons, so the splitting of longitudinal from transverse optical modes is missing at Γ and rough near it.
Values above room temperature assume that the phase survives.

Wall time and hardware
The relaxation and the phonons at rest, under strain and at each volume, with their tests, in the learned potential, for S10 (33 atoms in the cell): 24 s on one H100 and 20 CPU cores, both shared with up to five other calculations.
